# Phonons of S2 in DFT: Ba2AuF7

Calculated with VASP (r²SCAN+rVV10) and phonopy.

## The displacements

| Run | Atom | Displacement (Å) | Energy above the undisplaced cell (meV) | Restoring force over displacement (eV/Å²) | Electronic steps |
| --- | --- | --- | --- | --- | --- |
| 1 | F 1 | 0.0000 0.0200 0.0000 | 1.87 | 12.501 | 12 |
| 2 | F 1 | 0.0085 0.0093 0.0155 | 1.41 | 9.121 | 12 |
| 3 | F 1 | 0.0200 0.0000 −0.0000 | 0.67 | 6.212 | 11 |
| 4 | F 9 | 0.0000 0.0200 0.0000 | 1.79 | 11.594 | 12 |
| 5 | F 9 | 0.0085 0.0093 0.0155 | −0.32 | 2.792 | 11 |
| 6 | F 9 | 0.0200 0.0000 −0.0000 | 0.17 | 4.811 | 11 |
| 7 | F 17 | 0.0085 0.0093 0.0155 | 0.03 | 4.102 | 11 |
| 8 | F 17 | 0.0200 0.0000 −0.0000 | 0.24 | 5.209 | 11 |
| 9 | F 21 | 0.0085 0.0093 0.0155 | −0.22 | 2.788 | 16 |
| 10 | F 21 | 0.0200 0.0000 −0.0000 | 0.90 | 4.320 | 11 |
| 11 | F 29 | 0.0085 0.0093 0.0155 | 0.07 | 4.283 | 12 |
| 12 | F 29 | 0.0200 0.0000 −0.0000 | 0.95 | 4.085 | 12 |
| 13 | Ba 57 | 0.0085 0.0093 0.0155 | 0.76 | 7.172 | 16 |
| 14 | Ba 57 | 0.0200 0.0000 −0.0000 | 1.61 | 7.987 | 10 |
| 15 | Ba 65 | 0.0085 0.0093 0.0155 | 0.59 | 7.457 | 12 |
| 16 | Ba 65 | 0.0200 0.0000 −0.0000 | 1.64 | 8.161 | 12 |
| 17 | Au 73 | 0.0085 0.0093 0.0155 | 3.82 | 23.124 | 16 |
| 18 | Au 73 | 0.0200 0.0000 −0.0000 | 5.14 | 25.657 | 11 |
| 19 | Au 77 | 0.0085 0.0093 0.0155 | 4.38 | 25.915 | 12 |
| 20 | Au 77 | 0.0200 0.0000 −0.0000 | 4.05 | 20.247 | 10 |
| 21 | F 1 | 0.0000 −0.0200 0.0000 | 1.66 | 13.165 | 11 |
| 22 | F 1 | −0.0085 −0.0093 −0.0155 | 0.68 | 9.317 | 11 |
| 23 | F 1 | −0.0200 0.0000 0.0000 | 0.22 | 6.195 | 12 |
| 24 | F 9 | 0.0000 −0.0200 0.0000 | 1.37 | 12.248 | 12 |
| 25 | F 9 | −0.0085 −0.0093 −0.0155 | −0.14 | 2.897 | 12 |
| 26 | F 9 | −0.0200 0.0000 0.0000 | 0.16 | 4.906 | 11 |
| 27 | F 17 | −0.0085 −0.0093 −0.0155 | −0.01 | 4.004 | 12 |
| 28 | F 21 | −0.0085 −0.0093 −0.0155 | −0.28 | 2.764 | 12 |
| 29 | F 21 | −0.0200 0.0000 0.0000 | 0.85 | 4.540 | 11 |
| 30 | F 29 | −0.0085 −0.0093 −0.0155 | 0.01 | 4.156 | 11 |
| 31 | F 29 | −0.0200 0.0000 0.0000 | 0.71 | 4.314 | 10 |
| 32 | Ba 57 | −0.0085 −0.0093 −0.0155 | 0.55 | 7.438 | 11 |
| 33 | Ba 57 | −0.0200 0.0000 0.0000 | 1.55 | 7.854 | 10 |
| 34 | Ba 65 | −0.0085 −0.0093 −0.0155 | 0.76 | 7.360 | 16 |
| 35 | Ba 65 | −0.0200 0.0000 0.0000 | 1.58 | 8.033 | 11 |
| 36 | F 17 | −0.0200 0.0000 0.0000 | 0.23 | 5.205 | 12 |
| 37 | Au 73 | −0.0085 −0.0093 −0.0155 | 3.82 | 23.132 | 12 |
| 38 | Au 73 | −0.0200 0.0000 0.0000 | 5.13 | 25.662 | 12 |
| 39 | Au 77 | −0.0085 −0.0093 −0.0155 | 4.37 | 25.901 | 16 |
| 40 | Au 77 | −0.0200 0.0000 0.0000 | 4.04 | 20.246 | 12 |

## The run that the report quotes

```
DAV:   6    -0.123553067307E+04    0.15482E-02   -0.87111E-03  9024   0.334E-01    0.372E-01
DAV:   7    -0.123553062882E+04    0.44256E-04   -0.74616E-04  9488   0.111E-01    0.243E-01
DAV:   8    -0.123553052848E+04    0.10034E-03   -0.48593E-04  9096   0.758E-02    0.116E-01
DAV:   9    -0.123553052565E+04    0.28258E-05   -0.93305E-05  7528   0.394E-02    0.343E-02
DAV:  10    -0.123553052825E+04   -0.25921E-05   -0.30988E-05  6384   0.205E-02    0.131E-02
DAV:  11    -0.123553053082E+04   -0.25705E-05   -0.59371E-06  4296   0.121E-02    0.921E-03
DAV:  12    -0.123553052992E+04    0.90088E-06   -0.38626E-06  3848   0.103E-02
   1 F= -.12355305E+04 E0= -.12355305E+04  d E =-.120435E-30
```

```
  FREE ENERGIE OF THE ION-ELECTRON SYSTEM (eV)
  ---------------------------------------------------
  free  energy   TOTEN  =     -1235.53052992 eV

  energy  without entropy=    -1235.53052992  energy(sigma->0) =    -1235.53052992
 POSITION                                       TOTAL-FORCE (eV/Angst)
 -----------------------------------------------------------------------------------
      2.44319      1.35581      1.07499        -0.009344     -0.008251     -0.016305
      2.44319      6.78469      1.07499        -0.009726     -0.008178     -0.016339
      9.03905      1.35581      1.06443        -0.136821      0.100040      0.081118
      9.03905      6.78469      1.06443        -0.013077     -0.003414     -0.013477
     15.67153     14.93082      7.94828        -0.113725      0.108017      0.106493
     15.67153      9.50194      7.94828         0.008855      0.011470      0.017939
      9.07567     14.93082      7.95884         0.012549      0.006635      0.015119
      9.07567      9.50194      7.95884         0.012170      0.006692      0.015095
     12.23663     14.89217      7.80591         0.001917     -0.009375      0.016814
     12.23663      9.46329      7.80591        -0.000443     -0.013510      0.017387
      5.64077     14.89217      7.81647         0.003089     -0.013664      0.015311
      5.64077      9.46329      7.81647         0.002362     -0.010425      0.013424
     12.23663     12.25221      7.80591        -0.000443      0.013510      0.017387
     12.23663      6.82334      7.80591         0.001917      0.009375      0.016814
      5.64077     12.25221      7.81647         0.002362      0.010425      0.013424
      5.64077      6.82334      7.81647         0.003089      0.013664      0.015311
      5.75943     12.22082      4.51692         0.003150     -0.001976     -0.002607
      5.75943      6.79195      4.51692         0.003152      0.000875     -0.002599
     12.35529     12.22082      4.50636        -0.002843     -0.000761      0.000066
     12.35529      6.79195      4.50636        -0.002856     -0.000352      0.000067
      3.42436     13.57219      5.61419        -0.000651     -0.002763     -0.003297
      3.42436      8.14331      5.61419        -0.000651      0.002763     -0.003297
     10.02022     13.57219      5.60363        -0.000887      0.000060     -0.000089
     10.02022      8.14331      5.60363        -0.000887     -0.000060     -0.000089
     15.67153     12.21356      7.94828         0.008855     -0.011470      0.017939
     15.67153      6.78469      7.94828        -0.113725     -0.108017      0.106493
      9.07567     12.21356      7.95884         0.012170     -0.006692      0.015095
      9.07567      6.78469      7.95884         0.012549     -0.006635      0.015119
      3.44305      5.42888      3.40165        -0.006014     -0.000000     -0.001995
      3.44305     10.85775      3.40165        -0.004891     -0.000000      0.000127
     10.03891      5.42888      3.39109        -0.006788     -0.000000      0.001269
     10.03891     10.85775      3.39109        -0.011434     -0.000000     -0.003057
      5.87809      1.39446      1.21736         0.001638      0.010669     -0.015751
      5.87809      6.82334      1.21736         0.000922      0.013938     -0.017664
     12.47395      1.39446      1.20680         0.000619      0.015028     -0.014172
     12.47395      6.82334      1.20680        -0.001865      0.010859     -0.013713
      5.87809      4.03441      1.21736         0.000922     -0.013938     -0.017664
      5.87809      9.46329      1.21736         0.001638     -0.010669     -0.015751
     12.47395      4.03441      1.20680        -0.001865     -0.010859     -0.013713
     12.47395      9.46329      1.20680         0.000619     -0.015028     -0.014172
      5.75943      4.06580      4.51692         0.003152     -0.000875     -0.002599
      5.75943      9.49468      4.51692         0.003150      0.001976     -0.002607
     12.35529      4.06580      4.50636        -0.002856      0.000352      0.000067
     12.35529      9.49468      4.50636        -0.002843      0.000761      0.000066
     14.69036      2.71444      3.40909         0.001949      0.000049     -0.000277
     14.69036      8.14331      3.40909         0.001949     -0.000049     -0.000277
      8.09450      2.71444      3.41965         0.002121     -0.002727     -0.003377
      8.09450      8.14331      3.41965         0.002121      0.002727     -0.003377
      2.44319      4.07306      1.07499        -0.009726      0.008178     -0.016339
      2.44319      9.50194      1.07499        -0.009344      0.008251     -0.016305
      9.03905      4.07306      1.06443        -0.013077      0.003414     -0.013477
      9.03905      9.50194      1.06443        -0.136821     -0.100040      0.081118
     14.67167      5.42888      5.62163         0.001072     -0.000000     -0.004826
     14.67167     10.85775      5.62163         0.005742     -0.000000     -0.000480
      8.07581      5.42888      5.63219         0.007618     -0.000000     -0.001595
      8.07581     10.85775      5.63219         0.006480     -0.000000     -0.003740
     14.05464     13.57219      5.96479         0.008408      0.002637     -0.003753
     14.05464      8.14331      5.96479         0.008408     -0.002637     -0.003753
      7.45878     13.57219      5.97535        -0.004871      0.001313     -0.002191
      7.45878      8.14331      5.97535        -0.004871     -0.001313     -0.002191
      4.06008      2.71444      3.05848        -0.002219      0.001307      0.008642
      4.06008      8.14331      3.05848        -0.002219     -0.001307      0.008642
     10.65594      2.71444      3.04792         0.010924      0.002621      0.006979
     10.65594      8.14331      3.04792         0.010924     -0.002621      0.006979
     14.04545      5.42888      3.06908         0.000312     -0.000000      0.004175
     14.04545     10.85775      3.06908        -0.002409     -0.000000      0.000658
      7.44959      5.42888      3.07964        -0.002432     -0.000000      0.006888
      7.44959     10.85775      3.07964        -0.012778     -0.000000      0.023118
      4.06927      5.42888      5.95419        -0.011096     -0.000000      0.014744
      4.06927     10.85775      5.95419        -0.000709     -0.000000     -0.001484
     10.66513      5.42888      5.94363        -0.000754     -0.000000     -0.007741
     10.66513     10.85775      5.94363         0.002013     -0.000000     -0.004184
      9.87379      0.00000     -0.01581         0.512605      0.000000     -0.399614
      9.89379      5.42888     -0.01584         0.007677     -0.000000     -0.008174
      3.29793      0.00000     -0.00528        -0.004254     -0.000000      0.002545
      3.29793      5.42888     -0.00528        -0.003209     -0.000000      0.002438
      0.00000      8.14331      0.00000        -0.006391      0.009545      0.000780
      0.00000      2.71444      0.00000        -0.006391     -0.009545      0.000780
      6.59586      8.14331     -0.01056        -0.006481     -0.009639      0.000844
      6.59586      2.71444     -0.01056        -0.006481      0.009639      0.000844
 -----------------------------------------------------------------------------------
    total drift:                               -0.000849     -0.000016     -0.000669
```

## Frequencies at the wave vectors that the supercell holds, in THz

(0.000, 0.500, 0.500): 1.00 1.18 1.34 1.49 1.65 1.90 1.94 1.95 2.20 2.44 2.81 2.82 2.85 2.85 3.00 3.04 3.24 3.35 3.69 3.80 3.88 4.11 4.26 4.43 4.48 4.73 4.97 5.65 5.69 5.93 5.96 6.11 6.19 6.61 6.91 6.97 7.01 7.06 7.16 7.17 7.57 7.75 7.80 7.96 8.06 8.15 8.65 8.77 9.23 9.76 9.97 10.86 15.89 16.53 16.98 17.05 17.37 17.57 17.91 18.46

(0.500, 0.500, 0.000): 1.38 1.45 1.97 1.98 1.99 2.09 2.12 2.25 2.32 2.49 2.65 2.71 2.75 2.87 3.29 3.54 3.66 3.78 3.92 4.06 4.17 4.20 4.90 4.94 5.16 5.27 5.45 5.63 5.75 5.80 5.97 5.99 6.31 6.59 6.74 6.86 6.90 7.25 7.36 7.38 7.57 7.74 7.81 7.92 8.25 8.26 8.50 8.65 9.15 9.19 9.89 9.95 16.24 16.74 17.03 17.09 17.23 17.47 17.72 18.20

(0.500, 0.000, 0.500): 1.51 1.58 1.70 1.76 1.82 1.83 2.40 2.48 2.69 2.69 2.82 2.83 3.12 3.25 3.42 3.51 3.79 3.94 4.07 4.11 4.17 4.43 4.55 4.67 4.68 4.74 5.18 5.31 5.83 6.20 6.27 6.55 6.87 6.88 6.93 7.02 7.06 7.25 7.33 7.36 7.44 7.51 7.55 7.74 7.76 8.16 8.27 8.48 9.15 9.30 9.71 9.86 16.25 16.86 16.88 17.09 17.16 17.60 17.76 18.39

Further known sources of error: the phonons' missing dipole–dipole term.
